# A search for the easiest sulfiding for S8: Fe2CN2O

Its self-consistent runs, the preliminary ones and those for corrections included. Energies and band edges depend on the cutoff and k-points, and different programs and functionals share no zero
| Program | Functional | Cutoff (eV) | Cell | Å³/atom | k-points | Energy (eV) | Pressure (GPa) | Largest force (eV/Å) |
| --- | --- | --- | --- | --- | --- | --- | --- | --- |
| VASP | r2scan+rvv10 (spin) | 500 | N4 | 22.291 | 15 | −36.05273 |  | 0.8849 |
| VASP | r2scan+rvv10 | 600 | N4 | 20.298 | 9 | −36.10098 | 0.019 | 0.0264 |
| VASP | r2scan+rvv10 | 600 | N4 | 20.020 | 9 | −36.10134 | 0.048 | 0.0305 |
| VASP | r2scan+rvv10 | 600 | N4 | 20.020 | 39 | −36.10165 | −0.016 | 0.0299 |
| VASP | r2scan+rvv10 (spin) | 500 | Fe1N1 | 9.249 | 16 | −24.28731 |  | 0.0000 |
| VASP | r2scan+rvv10 (spin) | 600 | Fe1N1 | 9.149 | 47 | −24.37479 | 0.122 | 0.0000 |
| VASP | r2scan+rvv10 (spin) | 600 | Fe1N1 | 9.149 | 47 | −24.37478 | 0.127 | 0.0000 |
| VASP | r2scan+rvv10 (spin) | 500 | Fe1N1 | 9.149 | 84 | −24.30149 |  | 0.0000 |
| VASP | r2scan+rvv10 | 500 | Fe1N1 | 9.149 | 84 | −24.30149 |  | 0.0000 |
| VASP | r2scan+rvv10 (spin) | 500 | Fe2N2 | 9.149 | 144 | −48.42836 |  | 0.0000 |
| VASP | r2scan+rvv10 | 500 | Fe1N1 | 9.149 | 104 | −24.29823 |  | 0.0000 |
| VASP | r2scan+rvv10 (spin) | 500 | Fe2N2 | 9.149 | 144 | −48.59631 |  | 0.0002 |
| VASP | r2scan+rvv10 (spin) | 500 | Fe4N4 | 9.149 | 89 | −97.19384 |  | 0.0000 |
| VASP | r2scan+rvv10 | 500 | Fe1N1 | 9.149 | 119 | −24.29937 |  | 0.0000 |
| VASP | r2scan+rvv10 (spin) | 500 | Fe4N4 | 9.149 | 98 | −97.19507 |  | 0.0007 |
| VASP | r2scan+rvv10 (spin) | 500 | Fe4N4 | 9.149 | 111 | −97.19343 |  | 0.0062 |
| VASP | r2scan+rvv10 | 500 | Fe1N1 | 9.149 | 145 | −24.29866 |  | 0.0000 |
| VASP | r2scan+rvv10 (spin) | 500 | Fe1N1 | 10.441 | 72 | −23.88337 |  | 0.0000 |
| VASP | r2scan+rvv10 (spin) | 500 | Fe2N2 | 10.441 | 100 | −49.00031 |  | 0.0000 |
| VASP | r2scan+rvv10 (spin) | 600 | Fe2N2 | 10.825 | 30 | −49.18834 | −0.010 | 0.0000 |
| VASP | r2scan+rvv10 (spin) | 600 | Fe2N2 | 10.807 | 30 | −49.18868 | 0.009 | 0.0000 |
| VASP | r2scan+rvv10 (spin) | 600 | Fe2N2 | 10.807 | 245 | −49.18965 | 0.109 | 0.0000 |
| VASP | r2scan+rvv10 | 600 | Fe1N1 | 9.149 | 195 | −24.37834 | 0.110 | 0.0000 |
| VASP | r2scan+rvv10 (spin) | 500 | Fe1N1 | 10.808 | 72 | −23.89356 |  | 0.0000 |
| VASP | r2scan+rvv10 (spin) | 500 | Fe2N2 | 10.808 | 100 | −49.03293 |  | 0.0000 |
| VASP | r2scan+rvv10 (spin) | 500 | Fe2N2 | 10.808 | 98 | −48.71783 |  | 1.1766 |
| VASP | r2scan+rvv10 (spin) | 600 | Fe2N2 | 10.903 | 28 | −49.03655 | −0.090 | 0.0397 |
| VASP | r2scan+rvv10 (spin) | 600 | Fe2N2 | 10.903 | 58 | −49.03649 | −0.085 | 0.0393 |
| VASP | r2scan+rvv10 (spin) | 500 | Fe6O8 | 10.751 | 4 | −159.30043 |  | 0.0158 |
| VASP | r2scan+rvv10 (spin) | 600 | Fe6O8 | 10.684 | 8 | −159.68650 | 0.069 | 0.0109 |
| VASP | r2scan+rvv10 | 500 | Fe6O8 | 10.684 | 10 | −150.12414 |  | 0.5144 |
| VASP | r2scan+rvv10 (spin) | 500 | Fe6O8 | 10.684 | 10 | −159.29487 |  | 0.0166 |
| VASP | r2scan+rvv10 (spin) | 500 | Fe6O8 | 10.684 | 18 | −159.90878 |  | 0.4779 |
| VASP | r2scan+rvv10 (spin) | 500 | Fe6O8 | 10.684 | 10 | −160.63191 |  | 0.5366 |
| VASP | r2scan+rvv10 (spin) | 600 | Fe6O8 | 10.342 | 8 | −161.18674 | −0.220 | 0.0021 |
| VASP | r2scan+rvv10 (spin) | 600 | Fe6O8 | 10.342 | 20 | −161.19272 | −0.548 | 0.0293 |
| VASP | r2scan+rvv10 | 600 | S1H2 | 650.000 | 1 | −14.82476 | −0.001 | 0.0001 |
| VASP | r2scan+rvv10 | 600 | O1H2 | 650.000 | 1 | −15.06425 | −0.002 | 0.0013 |
| VASP | r2scan+rvv10 | 600 | O1H2 | 650.000 | 1 | −15.06426 | −0.002 | 0.0012 |
| VASP | r2scan+rvv10 (spin) | 500 | Fe2S2 | 16.540 | 15 | −47.19116 |  | 0.0726 |
| VASP | r2scan+rvv10 | 600 | Fe2S2 | 15.735 | 20 | −47.35589 | −0.056 | 0.0219 |
| VASP | r2scan+rvv10 (spin) | 500 | Fe2S2 | 15.735 | 50 | −47.21983 |  | 0.0351 |
| VASP | r2scan+rvv10 | 500 | Fe2S2 | 15.735 | 50 | −47.21983 |  | 0.0337 |
| VASP | r2scan+rvv10 (spin) | 500 | Fe2S2 | 15.735 | 50 | −47.40445 |  | 1.5891 |
| VASP | r2scan+rvv10 (spin) | 500 | Fe4S4 | 15.735 | 30 | −94.43985 |  | 0.0347 |
| VASP | r2scan+rvv10 (spin) | 500 | Fe4S4 | 15.735 | 40 | −95.10844 |  | 1.6238 |
| VASP | r2scan+rvv10 | 500 | Fe2S2 | 15.735 | 54 | −47.21665 |  | 0.0380 |
| VASP | r2scan+rvv10 (spin) | 500 | Fe4S4 | 15.735 | 30 | −94.81575 |  | 1.5783 |
| VASP | r2scan+rvv10 (spin) | 500 | Fe4S4 | 15.735 | 45 | −95.12417 |  | 1.6124 |
| VASP | r2scan+rvv10 (spin) | 500 | Fe8S8 | 15.735 | 27 | −190.23337 |  | 1.6284 |
| VASP | r2scan+rvv10 (spin) | 500 | Fe4S4 | 15.735 | 78 | −94.49008 |  | 1.6600 |
| VASP | r2scan+rvv10 | 500 | Fe2S2 | 15.735 | 63 | −47.21607 |  | 0.0411 |
| VASP | r2scan+rvv10 (spin) | 500 | Fe4S4 | 15.735 | 82 | −94.48104 |  | 1.6890 |
| VASP | r2scan+rvv10 | 500 | Fe2S2 | 15.735 | 65 | −47.21327 |  | 0.0480 |
| VASP | r2scan+rvv10 (spin) | 500 | Fe2S2 | 17.956 | 48 | −47.05715 |  | 1.8665 |
| VASP | r2scan+rvv10 (spin) | 500 | Fe2S2 | 17.956 | 48 | −47.71382 |  | 0.4787 |
| VASP | r2scan+rvv10 (spin) | 500 | Fe4S4 | 17.956 | 30 | −94.11042 |  | 1.8939 |
| VASP | r2scan+rvv10 (spin) | 500 | Fe2S2 | 17.956 | 50 | −47.05807 |  | 1.8288 |
| VASP | r2scan+rvv10 (spin) | 600 | Fe4S4 | 18.232 | 18 | −96.54808 | −0.053 | 0.0007 |
| VASP | r2scan+rvv10 (spin) | 600 | Fe4S4 | 18.297 | 11 | −96.54829 | 0.030 | 0.0025 |
| VASP | r2scan+rvv10 (spin) | 600 | Fe8S8 | 18.598 | 12 | −193.07723 | 0.002 | 0.0041 |
| VASP | r2scan+rvv10 (spin) | 600 | Fe8S8 | 18.409 | 8 | −193.07423 | 0.031 | 0.0018 |
| VASP | r2scan+rvv10 (spin) | 600 | Fe4S4 | 19.229 | 12 | −95.10504 | 0.038 | 0.0137 |
| VASP | r2scan+rvv10 (spin) | 600 | Fe2S2 | 19.301 | 18 | −47.54561 | −0.026 | 0.0068 |
| VASP | r2scan+rvv10 (spin) | 600 | Fe4S4 | 18.297 | 33 | −96.54891 | 0.142 | 0.0049 |
| VASP | r2scan+rvv10 (spin) | 600 | Fe8S8 | 18.409 | 21 | −193.08050 | 0.096 | 0.0022 |
| VASP | r2scan+rvv10 (spin) | 600 | Fe2S2 | 19.301 | 144 | −47.54356 | 0.068 | 0.0084 |
| VASP | r2scan+rvv10 (spin) | 500 | Fe2S2 | 16.540 | 50 | −47.19962 |  | 0.1126 |
| VASP | r2scan+rvv10 (spin) | 500 | Fe2S2 | 16.540 | 50 | −47.38967 |  | 1.6910 |
| VASP | r2scan+rvv10 (spin) | 500 | Fe4S4 | 16.540 | 30 | −94.40617 |  | 0.1331 |
| VASP | r2scan+rvv10 (spin) | 500 | Fe2S2 | 16.540 | 50 | −47.20304 |  | 0.1330 |
| VASP | r2scan+rvv10 (spin) | 500 | Fe2S2 | 18.310 | 48 | −47.27699 |  | 1.1811 |
| VASP | r2scan+rvv10 (spin) | 500 | Fe2S2 | 18.310 | 48 | −47.50589 |  | 0.3198 |
| VASP | r2scan+rvv10 (spin) | 500 | Fe4S4 | 18.310 | 30 | −94.54632 |  | 1.2072 |
| VASP | r2scan+rvv10 (spin) | 500 | Fe2S2 | 18.310 | 50 | −47.27599 |  | 1.1452 |
| VASP | r2scan+rvv10 (spin) | 500 | Fe4S4 | 18.310 | 40 | −96.24234 |  | 0.0165 |
| VASP | r2scan+rvv10 (spin) | 500 | Fe2S2 | 18.310 | 54 | −47.27505 |  | 1.1670 |
| VASP | r2scan+rvv10 (spin) | 500 | Fe4S4 | 18.310 | 48 | −96.22459 |  | 0.0296 |
| VASP | r2scan+rvv10 (spin) | 500 | Fe6S8 | 16.269 | 4 | −158.91670 |  | 0.9318 |
| VASP | r2scan+rvv10 (spin) | 600 | Fe6S8 | 15.592 | 8 | −159.92249 | −0.200 | 0.0035 |
| VASP | r2scan+rvv10 | 500 | Fe6S8 | 15.592 | 10 | −156.68924 |  | 0.6203 |
| VASP | r2scan+rvv10 (spin) | 500 | Fe6S8 | 15.592 | 10 | −159.51996 |  | 0.0083 |
| VASP | r2scan+rvv10 (spin) | 500 | Fe6S8 | 15.592 | 10 | −160.19429 |  | 1.1240 |
| VASP | r2scan+rvv10 (spin) | 500 | Fe6S8 | 15.592 | 18 | −159.67320 |  | 0.8451 |
| VASP | r2scan+rvv10 (spin) | 500 | Fe6S8 | 17.793 | 10 | −158.78545 |  | 0.7353 |
| VASP | r2scan+rvv10 (spin) | 500 | Fe6S8 | 17.793 | 18 | −160.02287 |  | 1.1802 |
| VASP | r2scan+rvv10 (spin) | 500 | Fe6S8 | 17.793 | 10 | −160.78491 |  | 1.4934 |
| VASP | r2scan+rvv10 (spin) | 600 | Fe6S8 | 17.081 | 8 | −161.89291 | −0.078 | 0.0018 |
| VASP | r2scan+rvv10 (spin) | 600 | Fe6S8 | 17.044 | 4 | −161.92203 | −0.015 | 0.0066 |
| VASP | r2scan+rvv10 (spin) | 600 | Fe6S8 | 17.081 | 16 | −161.87854 | −0.075 | 0.0150 |
| VASP | r2scan+rvv10 (spin) | 600 | Fe6S8 | 17.044 | 16 | −161.87721 | 0.072 | 0.0539 |
| VASP | r2scan+rvv10 (spin) | 500 | Fe6S8 | 17.081 | 10 | −158.83459 |  | 0.7248 |
| VASP | r2scan+rvv10 (spin) | 500 | Fe6S8 | 17.081 | 18 | −160.27036 |  | 0.6247 |
| VASP | r2scan+rvv10 (spin) | 500 | Fe6S8 | 17.081 | 10 | −161.47538 |  | 0.0139 |
| VASP | r2scan+rvv10 (spin) | 500 | Fe4O6 | 10.229 | 13 | −111.10627 |  | 0.0813 |
| VASP | r2scan+rvv10 (spin) | 600 | Fe4O6 | 10.246 | 13 | −111.38241 | 0.034 | 0.0098 |
| VASP | r2scan+rvv10 (spin) | 600 | Fe4O6 | 10.246 | 32 | −111.38109 | 0.055 | 0.0086 |
| VASP | r2scan+rvv10 | 500 | Fe4O6 | 10.246 | 16 | −105.29648 |  | 0.7255 |
| VASP | r2scan+rvv10 (spin) | 500 | Fe4O6 | 10.246 | 16 | −111.11300 |  | 0.0346 |
| VASP | r2scan+rvv10 (spin) | 500 | Fe4O6 | 10.246 | 16 | −112.62834 |  | 0.1561 |
| VASP | r2scan+rvv10 (spin) | 500 | Fe4O6 | 10.246 | 16 | −112.04522 |  | 0.2170 |
| VASP | r2scan+rvv10 (spin) | 500 | Fe4O6 | 10.246 | 16 | −111.85768 |  | 0.4342 |
| VASP | r2scan+rvv10 (spin) | 500 | Fe8O12 | 10.246 | 20 | −223.94568 |  | 0.2150 |
| VASP | r2scan+rvv10 (spin) | 500 | Fe8O12 | 10.246 | 20 | −224.32247 |  | 0.3780 |
| VASP | r2scan+rvv10 (spin) | 600 | Fe4O6 | 9.866 | 6 | −113.00784 | 0.116 | 0.0030 |
| VASP | r2scan+rvv10 (spin) | 500 | Fe8S10 | 20.422 | 7 | −204.31222 |  | 1.2635 |
| VASP | r2scan+rvv10 (spin) | 600 | Fe8S10 | 20.537 | 8 | −205.99288 | −0.099 | 0.0217 |
| VASP | r2scan+rvv10 (spin) | 600 | Fe8S10 | 20.438 | 8 | −205.99468 | −0.042 | 0.0187 |
| VASP | r2scan+rvv10 | 500 | Fe8S10 | 20.438 | 15 | −198.54184 |  | 2.6352 |
| VASP | r2scan+rvv10 (spin) | 500 | Fe8S10 | 20.438 | 15 | −205.41759 |  | 0.0341 |
| VASP | r2scan+rvv10 (spin) | 500 | Fe8S10 | 20.438 | 15 | −208.82481 |  | 0.6659 |
| VASP | r2scan+rvv10 (spin) | 500 | Fe8S10 | 20.438 | 15 | −207.76069 |  | 0.7051 |
| VASP | r2scan+rvv10 (spin) | 500 | Fe8S10 | 20.438 | 15 | −207.63385 |  | 0.7990 |
| VASP | r2scan+rvv10 (spin) | 500 | Fe16S20 | 20.438 | 9 | −417.62882 |  | 0.6750 |
| VASP | r2scan+rvv10 (spin) | 500 | Fe16S20 | 20.438 | 9 | −414.62772 |  | 0.8158 |
| VASP | r2scan+rvv10 | 600 | Fe8S10 | 23.114 | 8 | −204.38671 | −0.998 | 0.1546 |
| VASP | r2scan+rvv10 | 600 | Fe8S10 | 17.046 | 8 | −205.42378 | 0.121 | 0.0328 |
| VASP | r2scan+rvv10 | 600 | Fe8S10 | 16.986 | 8 | −205.42625 | −0.028 | 0.0136 |
| VASP | r2scan+rvv10 (spin) | 600 | Fe8S10 | 19.914 | 7 | −209.68834 | −0.047 | 0.0164 |
| VASP | r2scan+rvv10 (spin) | 600 | Fe8S10 | 19.914 | 12 | −209.68909 | 0.083 | 0.0158 |
| VASP | r2scan+rvv10 (spin) | 600 | Fe8S10 | 20.438 | 26 | −205.97367 | 0.158 | 0.0405 |
| VASP | r2scan+rvv10 (spin) | 500 | Fe8S10 | 20.422 | 15 | −204.30762 |  | 1.3189 |
| VASP | r2scan+rvv10 (spin) | 500 | Fe8S10 | 20.422 | 15 | −208.44736 |  | 0.9405 |
| VASP | r2scan+rvv10 (spin) | 500 | Fe8S10 | 20.422 | 15 | −206.96830 |  | 1.4971 |
| VASP | r2scan+rvv10 (spin) | 600 | Fe8S10 | 19.974 | 7 | −209.68674 | 0.025 | 0.0198 |
| VASP | r2scan+rvv10 (spin) | 600 | Fe8S10 | 19.955 | 7 | −209.68817 | −0.016 | 0.0124 |
| VASP | r2scan+rvv10 (spin) | 500 | Fe6O8 | 10.750 | 4 | −159.30087 |  | 0.0316 |
| VASP | r2scan+rvv10 (spin) | 600 | Fe6O8 | 10.683 | 8 | −159.68686 | −0.017 | 0.0126 |
| VASP | r2scan+rvv10 | 500 | Fe6O8 | 10.683 | 10 | −150.12864 |  | 0.5135 |
| VASP | r2scan+rvv10 (spin) | 500 | Fe6O8 | 10.683 | 10 | −159.29549 |  | 0.0145 |
| VASP | r2scan+rvv10 (spin) | 500 | Fe6O8 | 10.683 | 18 | −159.90998 |  | 0.4772 |
| VASP | r2scan+rvv10 (spin) | 500 | Fe6O8 | 10.683 | 10 | −160.63379 |  | 0.5348 |
| VASP | r2scan+rvv10 (spin) | 600 | Fe6O8 | 10.318 | 8 | −161.19085 | −0.052 | 0.0048 |
| VASP | r2scan+rvv10 (spin) | 600 | Fe6O8 | 10.318 | 20 | −161.19172 | −0.028 | 0.0318 |
| VASP | r2scan+rvv10 (spin) | 500 | Fe2S4 | 13.445 | 18 | −65.07806 |  | 0.0789 |
| VASP | r2scan+rvv10 | 600 | Fe2S4 | 13.364 | 16 | −65.21310 | −0.001 | 0.0063 |
| VASP | r2scan+rvv10 | 600 | Fe2S4 | 13.364 | 54 | −65.21592 | −0.032 | 0.0229 |
